# Inelastic neutron scattering: MnSnOF6, polymorph S7

The nominal charges in MnSnOF6 are Mn +4, Sn +4, O -2 and F -1.

Inelastic neutron scattering of polymorph S7: peaks of a powder's coherent one-phonon spectrum at 20 K, from the learned potential's phonons, averaged over Q from 2 to 10 1/Å
A peak is a bin, 1.30 meV wide, that stands over three combined standard errors above the dip between it and any higher one. The search starts after the first bin that lies wholly above 0.1 THz, and at most the ten highest are listed.
| Energy (meV) | THz | S (fm² per meV and atom) | Standard error of S over ten batches of directions |
| --- | --- | --- | --- |
| 4.6 | 1.10 | 0.2817 | ±0.0079 |
| 9.8 | 2.36 | 0.2532 | ±0.0030 |
| 16.3 | 3.94 | 0.1182 | ±0.0017 |
| 18.9 | 4.57 | 0.1208 | ±0.0022 |
| 21.5 | 5.20 | 0.1666 | ±0.0031 |
| 31.9 | 7.72 | 0.0848 | ±0.0013 |
| 60.6 | 14.66 | 0.0305 | ±0.0009 |
| 71.1 | 17.18 | 0.0416 | ±0.0006 |
| 80.2 | 19.39 | 0.0290 | ±0.0006 |
| 202.7 | 49.02 | 0.0089 | ±0.0002 |

Limits and warnings
The bars cover the sampling alone. Incoherent scattering, absorption, scattering by several phonons and the modes' widths are left out, as is which Q and E an instrument can reach.
In S7 79% of the rms force at 100 K isn't harmonic, so its values at that temperature and above are rough.
No separate long-range electric term is added to the phonons, so the splitting of longitudinal from transverse optical modes is missing at Γ and rough near it.
The potential has no spins, and magnetic scattering is left out.

Wall time and hardware
The phonons, the pair distributions and the neutron spectra together, in the learned potential, for S7 (36 atoms in the cell): 68 s on one H100 and 20 CPU cores, both shared with up to five other calculations.
